# Phonons of Tb in DFT: TbNd2Zr3

Calculated with VASP (r²SCAN+rVV10) and phonopy.

## The displacements

| Run | Atom | Displacement (Å) | Energy above the undisplaced cell (meV) | Restoring force over displacement (eV/Å²) | Electronic steps |
| --- | --- | --- | --- | --- | --- |
| 1 | Tb 1 | −0.0131 −0.0113 −0.0100 | 0.56 | 3.736 | 16 |
| 2 | Tb 1 | 0.0131 0.0113 0.0100 | 0.95 | 3.715 | 13 |

## The run that the report quotes

```
DAV:  10    -0.991279565245E+03    0.16436E-04   -0.30980E-05  6096   0.154E-02    0.310E-02
DAV:  11    -0.991279525276E+03    0.39969E-04   -0.10335E-05  5776   0.910E-03    0.174E-02
DAV:  12    -0.991279523686E+03    0.15906E-05   -0.30985E-06  4112   0.551E-03    0.104E-02
DAV:  13    -0.991279520363E+03    0.33224E-05   -0.17456E-06  3128   0.476E-03    0.379E-03
DAV:  14    -0.991279519050E+03    0.13135E-05   -0.80174E-07  3032   0.238E-03    0.215E-03
DAV:  15    -0.991279517798E+03    0.12517E-05   -0.20968E-07  3024   0.139E-03    0.138E-03
DAV:  16    -0.991279518134E+03   -0.33573E-06   -0.95635E-08  3016   0.151E-03
   1 F= -.99127952E+03 E0= -.99116766E+03  d E =-.223708E+00
```

```
  FREE ENERGIE OF THE ION-ELECTRON SYSTEM (eV)
  ---------------------------------------------------
  free  energy   TOTEN  =      -991.27951813 eV

  energy  without entropy=     -991.05580976  energy(sigma->0) =     -991.16766395
 POSITION                                       TOTAL-FORCE (eV/Angst)
 -----------------------------------------------------------------------------------
     -7.32640     -4.23367     -1.41186         0.048586      0.028597      0.038429
     -3.65666     -4.22234     -1.40183        -0.010440     -0.011673      0.001016
     -7.31332      2.11117      4.20548         0.000763     -0.013998     -0.000743
     -3.65666      2.11117      4.20548        -0.007195     -0.015900      0.001055
     -1.82833     -7.38910      4.20548        -0.001869     -0.013345      0.000220
      1.82833     -7.38910      4.20548        -0.004120     -0.024979      0.000159
      5.48499     -7.38910      4.20548        -0.001575     -0.014407     -0.000731
     -5.48499     -7.38910      4.20548        -0.000766     -0.013042     -0.000715
     -3.65666     -4.22234      4.20548         0.000008     -0.013953     -0.000749
      0.00000     -4.22234      4.20548         0.001597     -0.015547     -0.000311
      3.65666     -4.22234      4.20548        -0.000507     -0.013401     -0.000725
     -7.31332     -4.22234      4.20548         0.002934     -0.010798      0.005168
     -5.48499     -1.05559      4.20548        -0.001774     -0.014201     -0.000695
     -1.82833     -1.05559      4.20548        -0.008515     -0.020885      0.000200
     -5.48499     -7.38910     -1.40183         0.002094     -0.017903      0.000197
     -1.82833     -7.38910     -1.40183        -0.000549     -0.013299     -0.000687
     -5.48499     -5.27793     -4.20548         0.001262      0.011551     -0.004726
     -9.14165      1.05559      1.40183         0.000317      0.012693      0.000934
     -5.48499      1.05559      1.40183        -0.001936      0.012021     -0.001270
     -1.82833      1.05559      1.40183        -0.011979      0.006483     -0.016580
     -0.00000     -8.44469      1.40183         0.000675      0.013912     -0.002814
     -3.65666     -2.11117      7.00913         0.000281      0.014169      0.000336
      0.00000     -2.11117      7.00913         0.000633      0.014145      0.000564
     -3.65666     -8.44469      1.40183         0.001290      0.013847      0.002074
     -1.82833     -5.27793      1.40183        -0.001348      0.012993     -0.001009
      1.82833     -5.27793      1.40183        -0.000308      0.012296      0.001175
     -1.82833      1.05559      7.00913        -0.002884      0.011621      0.000936
     -5.48499     -5.27793      1.40183        -0.007415      0.016375     -0.010446
     -3.65666     -2.11117      1.40183         0.001550      0.013716      0.001655
     -0.00000     -2.11117      1.40183         0.000670      0.015366      0.001930
    -10.96997     -2.11117      1.40183        -0.000087      0.013365     -0.000106
     -7.31332     -2.11117      1.40183         0.000609      0.004181     -0.013741
 -----------------------------------------------------------------------------------
    total drift:                                0.000033      0.000078      0.000008
```

## Frequencies at the wave vectors that the supercell holds, in THz

(0.250, 0.375, 0.500): 1.09 1.09 2.80 2.80 3.01 3.01

(−0.250, −0.125, 0.000): 1.56 1.65 2.25 2.83 2.92 3.36

(0.250, −0.125, 0.500): 1.57 1.57 1.94 1.94 2.68 2.68

(0.000, 0.500, 0.000): 1.63 1.95 2.83 3.11 3.12 3.17

(0.000, −0.250, 0.500): 1.79 1.79 1.84 1.84 2.79 2.79

(0.500, 0.000, 0.500): 1.79 1.79 2.17 2.17 3.06 3.06

(0.500, 0.250, 0.000): 1.91 2.19 2.33 2.91 3.04 3.13

Further known sources of error: the form of the fit or interpolation.
